# Thermoelectric transport: Dy3V3Pb2F32, polymorph F3

The nominal charges in Dy3V3Pb2F32 are Dy +3, V +5, Pb +4 and F -1.

Flat bands
The holes and the electrons of F3-1 have a mass over 30, so a band's Seebeck coefficient doesn't apply to them.

No power factor or zT
Neither is given for holes and electrons, since their scattering wasn't calculated.
